# More states and competing phases in DFT: Pd2SCl6

DFT here is VASP in r²SCAN+rVV10.

S2414, as DFT relaxed it:
P21/c; a 9.691, b 3.943, c 10.823, α 90.0, β 105.8, γ 90.0
Pd 4e 0.334 0.503 0.168
S 2a 0.000 0.000 0.000
Cl 4e 0.543 0.237 0.642
Cl 4e 0.873 0.245 0.306
Cl 4e 0.787 0.760 0.021
Pd has 4 Cl at 2.31 Å; S–Cl contacts of 2.34–2.35 Å.

The relaxation of S2414 on the coarser k-mesh, printed by the script:
step   energy/eV  volume/Å³  force/(eV/Å)  pressure/GPa  cycles
   1  -177.54272    389.063        0.1194         1.394      10
   2  -177.55715    396.884        0.1134         0.915      12
   3  -177.57959    397.887        0.0099         0.146      12

VASP's OSZICAR for S2414, on the final 6×3×3 k-mesh:
       N       E                     dE             d eps       ncg     rms          rms(c)
DAV:   1    -0.177650606972E+03   -0.17765E+03   -0.37786E+00  5574   0.137E+01    0.322E+00
DAV:   2    -0.177579511202E+03    0.71096E-01   -0.50938E-01  6952   0.802E+00    0.184E+00
DAV:   3    -0.177578487233E+03    0.10240E-02   -0.76249E-02  6768   0.279E+00    0.129E+00
DAV:   4    -0.177579998401E+03   -0.15112E-02   -0.26718E-02  6296   0.720E-01    0.331E-01
DAV:   5    -0.177579364211E+03    0.63419E-03   -0.57304E-03  6647   0.706E-01    0.157E-01
DAV:   6    -0.177579291043E+03    0.73168E-04   -0.12819E-03  6432   0.233E-01    0.813E-02
DAV:   7    -0.177579292722E+03   -0.16788E-05   -0.21227E-04  5460   0.676E-02    0.319E-02
DAV:   8    -0.177579304821E+03   -0.12100E-04   -0.30138E-05  4912   0.338E-02    0.116E-02
DAV:   9    -0.177579300612E+03    0.42095E-05   -0.94161E-06  2933   0.280E-02
   1 F= -.17757930E+03 E0= -.17757930E+03  d E =-.568532E-52

S526, as DFT relaxed it:
C2/c; a 31.173, b 4.011, c 6.542, α 90.0, β 91.1, γ 90.0
Pd 8f 0.169 0.250 0.858
S 4e 0.000 0.622 0.250
Cl 8f 0.127 0.524 0.095
Cl 8f 0.210 0.022 0.120
Cl 8f 0.047 0.927 0.360
Pd has 4 Cl at 2.32 Å; S–Cl contacts of 2.02 Å.

The relaxation of S526 on the coarser k-mesh, printed by the script:
step   energy/eV  volume/Å³  force/(eV/Å)  pressure/GPa  cycles
   1  -178.17697    407.558        0.1472         0.893      32
   2  -178.16945    415.748        0.1433         0.549      29
   3  -178.19779      408.4        0.0135         0.077      24
   4  -178.19808    408.911        0.0051         0.084      14

VASP's OSZICAR for S526, on the final 6×4×2 k-mesh:
       N       E                     dE             d eps       ncg     rms          rms(c)
DAV:   1    -0.178250332958E+03   -0.17825E+03   -0.36722E+00  7024   0.123E+01    0.310E+00
DAV:   2    -0.178201541176E+03    0.48792E-01   -0.47209E-01  8804   0.487E+00    0.208E+00
DAV:   3    -0.178199027538E+03    0.25136E-02   -0.99465E-02  9493   0.198E+00    0.133E+00
DAV:   4    -0.178200926714E+03   -0.18992E-02   -0.24599E-02  9582   0.129E+00    0.554E-01
DAV:   5    -0.178200432363E+03    0.49435E-03   -0.70108E-03  9381   0.765E-01    0.171E-01
DAV:   6    -0.178200311538E+03    0.12082E-03   -0.16700E-03  8360   0.217E-01    0.107E-01
DAV:   7    -0.178200319561E+03   -0.80226E-05   -0.37997E-04  8380   0.114E-01    0.379E-02
DAV:   8    -0.178200317468E+03    0.20930E-05   -0.35788E-05  7248   0.712E-02
   1 F= -.17820032E+03 E0= -.17820031E+03  d E =-.108059E-04

S49, as DFT relaxed it:
P-1; a 6.811, b 8.014, c 8.743, α 65.1, β 81.6, γ 85.9
Pd 2i 0.171 0.664 0.297
Pd 1e 0.500 0.500 0.000
Pd 1c 0.000 0.500 0.000
S 2i 0.646 0.107 0.727
Cl 2i 0.251 0.994 0.446
Cl 2i 0.125 0.188 0.682
Cl 2i 0.272 0.094 0.054
Cl 2i 0.751 0.285 0.084
Cl 2i 0.003 0.574 0.714
Cl 2i 0.469 0.506 0.267
Pd has 4 S/Cl at 2.22–2.36 Å; S–Cl contacts of 2.01–2.04 Å.

The relaxation of S49 on the coarser k-mesh, printed by the script:
step   energy/eV  volume/Å³  force/(eV/Å)  pressure/GPa  cycles
   1  -178.77439    427.842        0.3359         1.013       8
   2  -178.76678    436.454        0.3403         0.731      13
   3    -178.815    427.041        0.0401         0.127      14
   4  -178.81595    428.278        0.0303         0.033      11
   5  -178.81711     428.26        0.0046         0.087      12

VASP's OSZICAR for S49, on the final 4×3×3 k-mesh:
       N       E                     dE             d eps       ncg     rms          rms(c)
DAV:   1    -0.178803889896E+03   -0.17880E+03   -0.35936E+00  4248   0.101E+01    0.292E+00
DAV:   2    -0.178814972536E+03   -0.11083E-01   -0.27078E-01  7080   0.327E+00    0.209E+00
DAV:   3    -0.178815402795E+03   -0.43026E-03   -0.21495E-02  6368   0.133E+00    0.105E+00
DAV:   4    -0.178816242499E+03   -0.83970E-03   -0.83618E-03  6616   0.888E-01    0.196E-01
DAV:   5    -0.178816227657E+03    0.14842E-04   -0.10581E-03  6260   0.290E-01    0.980E-02
DAV:   6    -0.178816227868E+03   -0.21113E-06   -0.23158E-04  6560   0.112E-01    0.440E-02
DAV:   7    -0.178816231625E+03   -0.37561E-05   -0.24382E-05  4664   0.496E-02
   1 F= -.17881623E+03 E0= -.17881623E+03  d E =-.169044E-14

S15, as DFT relaxed it:
P1; a 6.613, b 10.682, c 13.252, α 89.9, β 77.4, γ 82.7
Pd 0.607 0.238 0.244
Pd 0.546 0.297 0.979
Pd 0.572 0.206 0.515
Pd 0.108 0.237 0.243
Pd 0.280 0.745 0.743
Pd 0.531 0.900 0.451
Pd 0.586 0.601 0.036
Pd 0.781 0.745 0.742
S 0.846 0.290 0.539
S 0.274 0.215 0.950
S 0.862 0.697 0.036
S 0.259 0.804 0.444
Cl 0.793 0.137 0.901
Cl 0.328 0.369 0.590
Cl 0.537 0.607 0.792
Cl 0.297 0.360 0.321
Cl 0.916 0.115 0.166
Cl 0.024 0.883 0.693
Cl 0.800 0.479 0.538
Cl 0.323 0.026 0.951
Cl 0.301 0.089 0.492
Cl 0.835 0.248 0.690
Cl 0.290 0.258 0.799
Cl 0.814 0.411 0.008
Cl 0.773 0.726 0.422
Cl 0.835 0.722 0.191
Cl 0.813 0.386 0.277
Cl 0.043 0.601 0.781
Cl 0.518 0.888 0.704
Cl 0.404 0.089 0.211
Cl 0.823 0.876 0.987
Cl 0.297 0.625 0.494
Cl 0.311 0.473 0.054
Cl 0.346 0.777 0.058
Cl 0.290 0.778 0.289
Cl 0.805 0.027 0.444
Pd has 4 S/Cl at 2.20–2.39 Å; S–Cl contacts of 2.01–2.04 Å.

The relaxation of S15 on the coarser k-mesh, printed by the script:
step   energy/eV  volume/Å³  force/(eV/Å)  pressure/GPa  cycles
   1  -357.16587    910.952         0.403         0.918       9
   2  -357.14303    929.267        0.4021         0.648      12
   3  -357.26678    904.049        0.0898         0.228      12
   4  -357.26986    905.584        0.0421         0.102      11
   5  -357.27378    905.786        0.0201         0.075      12

VASP's OSZICAR for S15, on the final 4×2×2 k-mesh:
       N       E                     dE             d eps       ncg     rms          rms(c)
DAV:   1    -0.357249622910E+03   -0.35725E+03   -0.69733E+00  5044   0.102E+01    0.407E+00
DAV:   2    -0.357280499346E+03   -0.30876E-01   -0.59572E-01  8640   0.359E+00    0.297E+00
DAV:   3    -0.357281865853E+03   -0.13665E-02   -0.48558E-02  7916   0.158E+00    0.159E+00
DAV:   4    -0.357283627843E+03   -0.17620E-02   -0.21835E-02  7896   0.105E+00    0.300E-01
DAV:   5    -0.357283469593E+03    0.15825E-03   -0.28552E-03  7498   0.419E-01    0.136E-01
DAV:   6    -0.357283450704E+03    0.18890E-04   -0.50604E-04  8320   0.143E-01    0.718E-02
DAV:   7    -0.357283476171E+03   -0.25467E-04   -0.13550E-04  6976   0.529E-02    0.285E-02
DAV:   8    -0.357283472577E+03    0.35934E-05   -0.12622E-05  3424   0.229E-02
   1 F= -.35728347E+03 E0= -.35728347E+03  d E =-.386444E-18

S18, as DFT relaxed it:
P1; a 6.617, b 8.636, c 16.281, α 83.0, β 84.7, γ 76.8
Pd 0.209 0.451 0.272
Pd 0.980 0.344 0.068
Pd 0.016 0.687 0.440
Pd 0.710 0.449 0.272
Pd 0.266 0.590 0.739
Pd 0.959 0.352 0.570
Pd 0.995 0.695 0.942
Pd 0.767 0.588 0.738
S 0.721 0.222 0.100
S 0.292 0.785 0.400
S 0.683 0.254 0.610
S 0.254 0.816 0.910
Cl 0.255 0.932 0.294
Cl 0.268 0.941 0.487
Cl 0.744 0.544 0.992
Cl 0.231 0.495 0.018
Cl 0.715 0.114 0.996
Cl 0.789 0.032 0.185
Cl 0.497 0.278 0.325
Cl 0.781 0.895 0.380
Cl 0.441 0.579 0.191
Cl 0.919 0.624 0.218
Cl 0.981 0.316 0.351
Cl 0.229 0.166 0.140
Cl 0.185 0.007 0.825
Cl 0.259 0.925 0.014
Cl 0.736 0.573 0.502
Cl 0.239 0.466 0.509
Cl 0.707 0.098 0.523
Cl 0.720 0.106 0.716
Cl 0.536 0.459 0.819
Cl 0.745 0.873 0.871
Cl 0.479 0.761 0.685
Cl 0.995 0.723 0.659
Cl 0.057 0.415 0.792
Cl 0.194 0.144 0.630
Pd has 4 S/Cl at 2.20–2.38 Å; S–Cl contacts of 2.01–2.04 Å.

The relaxation of S18 on the coarser k-mesh, printed by the script:
step   energy/eV  volume/Å³  force/(eV/Å)  pressure/GPa  cycles
   1  -357.19535     901.55        0.4576         0.935       9
   2  -357.17392    919.674        0.4517         0.663      13
   3  -357.29968    893.615         0.053         0.072      12
   4  -357.30311    893.157        0.0404         0.118      14
   5  -357.30792    896.978         0.012          0.13      11

VASP's OSZICAR for S18, on the final 4×3×2 k-mesh:
       N       E                     dE             d eps       ncg     rms          rms(c)
DAV:   1    -0.357288800028E+03   -0.35729E+03   -0.70283E+00  6000   0.101E+01    0.409E+00
DAV:   2    -0.357311193606E+03   -0.22394E-01   -0.52280E-01 10136   0.345E+00    0.297E+00
DAV:   3    -0.357313391045E+03   -0.21974E-02   -0.52362E-02  9208   0.159E+00    0.157E+00
DAV:   4    -0.357315521116E+03   -0.21301E-02   -0.19539E-02  9360   0.106E+00    0.323E-01
DAV:   5    -0.357315288589E+03    0.23253E-03   -0.27055E-03  8666   0.427E-01    0.136E-01
DAV:   6    -0.357315284254E+03    0.43348E-05   -0.56885E-04 10072   0.146E-01    0.728E-02
DAV:   7    -0.357315300589E+03   -0.16335E-04   -0.10178E-04  7860   0.590E-02    0.335E-02
DAV:   8    -0.357315300799E+03   -0.21020E-06   -0.11951E-05  3904   0.214E-02
   1 F= -.35731530E+03 E0= -.35731530E+03  d E =-.589192E-74

S19, as DFT relaxed it:
P-1; a 10.163, b 11.199, c 12.109, α 104.4, β 91.4, γ 96.8
Pd 2i 0.038 0.416 0.238
Pd 1b 0.000 0.000 0.500
Pd 2i 0.165 0.819 0.658
Pd 2i 0.688 0.749 0.891
Pd 2i 0.630 0.939 0.430
Pd 2i 0.677 0.353 0.180
Pd 1e 0.500 0.500 0.000
S 2i 0.312 0.049 0.078
S 2i 0.878 0.388 0.694
S 2i 0.454 0.256 0.651
Cl 2i 0.871 0.041 0.921
Cl 2i 0.145 0.235 0.974
Cl 2i 0.645 0.001 0.089
Cl 2i 0.909 0.989 0.321
Cl 2i 0.038 0.797 0.807
Cl 2i 0.869 0.448 0.120
Cl 2i 0.418 0.369 0.551
Cl 2i 0.804 0.612 0.635
Cl 2i 0.325 0.297 0.777
Cl 2i 0.019 0.330 0.583
Cl 2i 0.585 0.316 0.997
Cl 2i 0.769 0.377 0.362
Cl 2i 0.527 0.030 0.698
Cl 2i 0.898 0.290 0.811
Cl 2i 0.702 0.154 0.490
Cl 2i 0.515 0.730 0.754
Cl 2i 0.651 0.530 0.866
Cl 2i 0.801 0.902 0.546
Pd has 4 S/Cl at 2.20–2.39 Å; S–Cl contacts of 2.01–2.04 Å.

The relaxation of S19 on the coarser k-mesh, printed by the script:
step   energy/eV  volume/Å³  force/(eV/Å)  pressure/GPa  cycles
   1  -536.31741   1323.003        0.3569          0.97       9
   2  -536.29688   1349.636        0.3507         0.716      13
   3  -536.43598   1317.246        0.0315         0.151      14
   4  -536.43874   1323.574        0.0179         0.077      14

VASP's OSZICAR for S19, on the final 3×2×2 k-mesh:
       N       E                     dE             d eps       ncg     rms          rms(c)
DAV:   1    -0.536395238282E+03   -0.53640E+03   -0.10422E+01  5050   0.102E+01    0.500E+00
DAV:   2    -0.536425878778E+03   -0.30640E-01   -0.87357E-01  8880   0.375E+00    0.360E+00
DAV:   3    -0.536426635497E+03   -0.75672E-03   -0.74305E-02  7820   0.167E+00    0.204E+00
DAV:   4    -0.536429082860E+03   -0.24474E-02   -0.38655E-02  8230   0.981E-01    0.334E-01
DAV:   5    -0.536428938761E+03    0.14410E-03   -0.49428E-03  7660   0.403E-01    0.180E-01
DAV:   6    -0.536428891175E+03    0.47585E-04   -0.72214E-04  7780   0.153E-01    0.103E-01
DAV:   7    -0.536428922156E+03   -0.30980E-04   -0.20563E-04  6980   0.496E-02    0.484E-02
DAV:   8    -0.536428925044E+03   -0.28886E-05   -0.27211E-05  3600   0.227E-02
   1 F= -.53642893E+03 E0= -.53642893E+03  d E =-.205293E-30

S20, as DFT relaxed it:
P1; a 6.605, b 10.665, c 13.321, α 91.5, β 103.3, γ 99.7
Pd 0.335 0.750 0.752
Pd 0.330 0.705 0.019
Pd 0.346 0.800 0.486
Pd 0.835 0.749 0.752
Pd 0.302 0.244 0.250
Pd 0.320 0.106 0.547
Pd 0.354 0.397 0.953
Pd 0.802 0.244 0.250
S 0.617 0.721 0.457
S 0.060 0.785 0.047
S 0.628 0.305 0.954
S 0.042 0.197 0.541
Cl 0.586 0.871 0.100
Cl 0.092 0.634 0.403
Cl 0.578 0.390 0.219
Cl 0.013 0.627 0.668
Cl 0.144 0.900 0.791
Cl 0.549 0.120 0.318
Cl 0.561 0.530 0.454
Cl 0.116 0.976 0.051
Cl 0.083 0.911 0.518
Cl 0.610 0.764 0.309
Cl 0.068 0.742 0.195
Cl 0.593 0.592 0.989
Cl 0.565 0.288 0.571
Cl 0.107 0.216 0.926
Cl 0.526 0.599 0.713
Cl 0.055 0.367 0.182
Cl 0.026 0.097 0.281
Cl 0.658 0.872 0.835
Cl 0.586 0.124 0.998
Cl 0.084 0.378 0.497
Cl 0.085 0.524 0.937
Cl 0.609 0.282 0.800
Cl 0.059 0.222 0.695
Cl 0.590 0.979 0.570
Pd has 4 S/Cl at 2.20–2.38 Å; S–Cl contacts of 2.00–2.04 Å.

The relaxation of S20 on the coarser k-mesh, printed by the script:
step   energy/eV  volume/Å³  force/(eV/Å)  pressure/GPa  cycles
   1  -357.16892    902.041        0.3965         0.933       9
   2  -357.14603    920.176        0.3914         0.658      12
   3  -357.27337    893.718        0.0628         0.159      12
   4  -357.27316    896.844        0.0626         0.053      12
   5  -357.27941    898.028        0.0192         0.067      13

VASP's OSZICAR for S20, on the final 4×2×2 k-mesh:
       N       E                     dE             d eps       ncg     rms          rms(c)
DAV:   1    -0.357259885642E+03   -0.35726E+03   -0.68871E+00  5040   0.102E+01    0.406E+00
DAV:   2    -0.357289878025E+03   -0.29992E-01   -0.60516E-01  8656   0.353E+00    0.297E+00
DAV:   3    -0.357290951428E+03   -0.10734E-02   -0.46132E-02  7830   0.157E+00    0.169E+00
DAV:   4    -0.357292918093E+03   -0.19667E-02   -0.24833E-02  8088   0.104E+00    0.313E-01
DAV:   5    -0.357292680496E+03    0.23760E-03   -0.31809E-03  7548   0.451E-01    0.146E-01
DAV:   6    -0.357292660142E+03    0.20354E-04   -0.54875E-04  7936   0.141E-01    0.817E-02
DAV:   7    -0.357292687746E+03   -0.27604E-04   -0.14232E-04  7046   0.492E-02    0.331E-02
DAV:   8    -0.357292682683E+03    0.50632E-05   -0.12952E-05  3368   0.275E-02
   1 F= -.35729268E+03 E0= -.35729268E+03  d E =-.384430E-16

S23, as DFT relaxed it:
P1; a 6.666, b 12.835, c 16.420, α 78.4, β 80.4, γ 80.5
Pd 0.704 0.808 0.850
Pd 0.010 0.461 0.097
Pd 0.970 0.501 0.886
Pd 0.206 0.806 0.849
Pd 0.276 0.521 0.486
Pd 0.019 0.128 0.773
Pd 0.961 0.202 0.562
Pd 0.774 0.524 0.487
Pd 0.242 0.165 0.167
Pd 0.011 0.829 0.450
Pd 0.971 0.870 0.239
Pd 0.741 0.166 0.168
S 0.704 0.516 0.821
S 0.277 0.459 0.159
S 0.688 0.220 0.500
S 0.293 0.110 0.836
S 0.703 0.871 0.177
S 0.278 0.814 0.515
Cl 0.767 0.462 0.213
Cl 0.209 0.521 0.769
Cl 0.444 0.729 0.939
Cl 0.940 0.737 0.942
Cl 0.017 0.210 0.069
Cl 0.515 0.215 0.069
Cl 0.734 0.624 0.713
Cl 0.233 0.386 0.280
Cl 0.239 0.468 0.970
Cl 0.743 0.374 0.779
Cl 0.261 0.617 0.165
Cl 0.744 0.474 0.013
Cl 0.787 0.102 0.891
Cl 0.194 0.227 0.444
Cl 0.012 0.448 0.577
Cl 0.511 0.449 0.578
Cl 0.469 0.881 0.757
Cl 0.969 0.881 0.758
Cl 0.720 0.315 0.385
Cl 0.260 0.015 0.950
Cl 0.236 0.166 0.645
Cl 0.710 0.071 0.471
Cl 0.271 0.259 0.863
Cl 0.744 0.164 0.691
Cl 0.772 0.808 0.567
Cl 0.214 0.869 0.123
Cl 0.966 0.122 0.266
Cl 0.468 0.115 0.266
Cl 0.040 0.593 0.394
Cl 0.536 0.602 0.398
Cl 0.748 0.944 0.056
Cl 0.247 0.706 0.623
Cl 0.237 0.856 0.322
Cl 0.719 0.713 0.172
Cl 0.239 0.956 0.556
Cl 0.742 0.862 0.365
Pd has 4 S/Cl at 2.19–2.39 Å; S–Cl contacts of 2.01–2.03 Å.

The relaxation of S23 on the coarser k-mesh, printed by the script:
step   energy/eV  volume/Å³  force/(eV/Å)  pressure/GPa  cycles
   1    -535.635   1344.066        0.4256         0.939       9
   2  -535.61241   1368.315        0.4214         0.682      13
   3  -535.77509   1339.525        0.0519         0.123      14
   4  -535.77899   1343.972         0.022         0.105      11

VASP's OSZICAR for S23, on the final 4×2×2 k-mesh:
       N       E                     dE             d eps       ncg     rms          rms(c)
DAV:   1    -0.535762970131E+03   -0.53576E+03   -0.10580E+01  7995   0.102E+01    0.496E+00
DAV:   2    -0.535793477061E+03   -0.30507E-01   -0.72953E-01 13125   0.318E+00    0.352E+00
DAV:   3    -0.535798118604E+03   -0.46415E-02   -0.72605E-02 11940   0.133E+00    0.151E+00
DAV:   4    -0.535799771382E+03   -0.16528E-02   -0.27917E-02 12525   0.990E-01    0.325E-01
DAV:   5    -0.535799409244E+03    0.36214E-03   -0.36316E-03 11220   0.376E-01    0.169E-01
DAV:   6    -0.535799415142E+03   -0.58983E-05   -0.77517E-04 12795   0.112E-01    0.874E-02
DAV:   7    -0.535799447303E+03   -0.32161E-04   -0.12046E-04  9960   0.554E-02    0.346E-02
DAV:   8    -0.535799438940E+03    0.83625E-05   -0.23268E-05  5370   0.250E-02
   1 F= -.53579944E+03 E0= -.53579944E+03  d E =-.248283E-13

S24, as DFT relaxed it:
P1; a 7.333, b 7.821, c 15.849, α 90.5, β 101.0, γ 95.2
Pd 0.662 0.687 0.353
Pd 0.356 0.800 0.149
Pd 0.994 0.523 0.999
Pd 0.492 0.524 0.997
Pd 0.632 0.243 0.851
Pd 0.373 0.276 0.653
Pd 0.005 0.999 0.504
Pd 0.500 0.980 0.503
S 0.322 0.077 0.156
S 0.836 0.471 0.367
S 0.332 0.552 0.655
S 0.665 0.966 0.849
Cl 0.742 0.280 0.278
Cl 0.665 0.906 0.168
Cl 0.774 0.370 0.477
Cl 0.271 0.121 0.027
Cl 0.254 0.147 0.459
Cl 0.749 0.375 0.048
Cl 0.384 0.519 0.336
Cl 0.081 0.123 0.192
Cl 0.436 0.518 0.135
Cl 0.950 0.857 0.372
Cl 0.505 0.938 0.360
Cl 0.042 0.698 0.123
Cl 0.909 0.922 0.815
Cl 0.675 0.393 0.661
Cl 0.716 0.923 0.978
Cl 0.278 0.593 0.525
Cl 0.235 0.673 0.948
Cl 0.762 0.836 0.549
Cl 0.324 0.135 0.839
Cl 0.088 0.591 0.690
Cl 0.470 0.997 0.646
Cl 0.947 0.346 0.878
Cl 0.550 0.528 0.858
Cl 0.062 0.156 0.633
Pd has 4 S/Cl at 2.20–2.37 Å; S–Cl contacts of 2.02–2.05 Å.

The relaxation of S24 on the coarser k-mesh, printed by the script:
step   energy/eV  volume/Å³  force/(eV/Å)  pressure/GPa  cycles
   1   -357.5372    886.378         0.361          0.97       9
   2   -357.5204    904.222        0.3597         0.719      13
   3  -357.61874    882.412        0.0637         0.057      14
   4  -357.62115    887.399        0.0452         0.073      12
   5  -357.62467    888.019        0.0202         0.104      12

VASP's OSZICAR for S24, on the final 3×3×2 k-mesh:
       N       E                     dE             d eps       ncg     rms          rms(c)
DAV:   1    -0.357575410957E+03   -0.35758E+03   -0.70876E+00  4200   0.101E+01    0.409E+00
DAV:   2    -0.357601054215E+03   -0.25643E-01   -0.57349E-01  7264   0.405E+00    0.297E+00
DAV:   3    -0.357602574532E+03   -0.15203E-02   -0.55337E-02  6428   0.183E+00    0.156E+00
DAV:   4    -0.357604659030E+03   -0.20845E-02   -0.20317E-02  6656   0.106E+00    0.305E-01
DAV:   5    -0.357604691126E+03   -0.32096E-04   -0.28781E-03  6400   0.341E-01    0.138E-01
DAV:   6    -0.357604665671E+03    0.25455E-04   -0.50437E-04  6976   0.137E-01    0.692E-02
DAV:   7    -0.357604676531E+03   -0.10860E-04   -0.89755E-05  5306   0.598E-02    0.321E-02
DAV:   8    -0.357604680580E+03   -0.40488E-05   -0.11386E-05  2864   0.253E-02
   1 F= -.35760468E+03 E0= -.35760468E+03  d E =-.858908E-23

S25, as DFT relaxed it:
P1; a 6.718, b 11.044, c 19.193, α 92.7, β 98.9, γ 106.9
Pd 0.083 0.488 0.999
Pd 0.424 0.499 0.806
Pd 0.555 0.496 0.190
Pd 0.584 0.489 0.001
Pd 0.944 0.157 0.673
Pd 0.503 0.147 0.482
Pd 0.268 0.200 0.865
Pd 0.442 0.156 0.670
Pd 0.008 0.827 0.334
Pd 0.573 0.798 0.150
Pd 0.483 0.843 0.516
Pd 0.508 0.826 0.334
S 0.738 0.614 0.790
S 0.282 0.336 0.198
S 0.776 0.308 0.475
S 0.464 0.083 0.908
S 0.846 0.961 0.145
S 0.209 0.679 0.518
Cl 0.335 0.169 0.173
Cl 0.271 0.323 0.303
Cl 0.576 0.336 0.833
Cl 0.309 0.609 0.163
Cl 0.713 0.636 0.685
Cl 0.806 0.797 0.830
Cl 0.891 0.629 0.976
Cl 0.809 0.399 0.220
Cl 0.778 0.348 0.024
Cl 0.275 0.346 0.022
Cl 0.392 0.631 0.976
Cl 0.256 0.647 0.778
Cl 0.374 0.913 0.849
Cl 0.385 0.026 0.001
Cl 0.750 0.035 0.511
Cl 0.104 0.354 0.826
Cl 0.784 0.321 0.370
Cl 0.723 0.474 0.501
Cl 0.758 0.304 0.658
Cl 0.958 0.073 0.890
Cl 0.639 0.020 0.701
Cl 0.129 0.010 0.685
Cl 0.245 0.294 0.642
Cl 0.247 0.241 0.449
Cl 0.263 0.513 0.491
Cl 0.209 0.667 0.624
Cl 0.816 0.680 0.166
Cl 0.239 0.960 0.500
Cl 0.874 0.966 0.041
Cl 0.790 0.129 0.165
Cl 0.828 0.976 0.328
Cl 0.737 0.745 0.541
Cl 0.695 0.680 0.349
Cl 0.188 0.677 0.339
Cl 0.322 0.973 0.318
Cl 0.316 0.895 0.133
Pd has 4 S/Cl at 2.18–2.38 Å; S–Cl contacts of 2.02–2.04 Å.

The relaxation of S25 on the coarser k-mesh, printed by the script:
step   energy/eV  volume/Å³  force/(eV/Å)  pressure/GPa  cycles
   1  -535.72791     1345.7         0.447         0.979       8
   2  -535.70508   1368.648        0.4511         0.737      13
   3  -535.88725   1339.283        0.0472         0.142      12
   4  -535.89029   1339.276        0.0253         0.117      12

VASP's OSZICAR for S25, on the final 4×2×2 k-mesh:
       N       E                     dE             d eps       ncg     rms          rms(c)
DAV:   1    -0.535909703430E+03   -0.53591E+03   -0.10815E+01  8355   0.102E+01    0.504E+00
DAV:   2    -0.535925569366E+03   -0.15866E-01   -0.67260E-01 13020   0.325E+00    0.350E+00
DAV:   3    -0.535931594508E+03   -0.60251E-02   -0.95275E-02 12105   0.143E+00    0.126E+00
DAV:   4    -0.535932769434E+03   -0.11749E-02   -0.19428E-02 13230   0.914E-01    0.308E-01
DAV:   5    -0.535932559287E+03    0.21015E-03   -0.28126E-03 11790   0.317E-01    0.174E-01
DAV:   6    -0.535932581662E+03   -0.22375E-04   -0.74983E-04 12165   0.826E-02    0.708E-02
DAV:   7    -0.535932584101E+03   -0.24395E-05   -0.12142E-04 10080   0.749E-02
   1 F= -.53593258E+03 E0= -.53593258E+03  d E =-.874203E-24

S26, as DFT relaxed it:
P-1; a 7.826, b 8.767, c 21.433, α 80.3, β 86.8, γ 65.4
Pd 2i 0.833 0.474 0.719
Pd 2i 0.162 0.164 0.625
Pd 2i 0.012 0.666 0.834
Pd 2i 0.996 0.821 0.665
Pd 2i 0.867 0.153 0.040
Pd 1c 0.000 0.500 0.000
Pd 1b 0.000 0.000 0.500
S 2i 0.423 0.200 0.603
S 2i 0.613 0.444 0.782
S 2i 0.406 0.867 0.950
Cl 2i 0.495 0.303 0.752
Cl 2i 0.292 0.085 0.725
Cl 2i 0.409 0.683 0.764
Cl 2i 0.593 0.967 0.581
Cl 2i 0.199 0.818 0.582
Cl 2i 0.803 0.828 0.752
Cl 2i 0.657 0.530 0.630
Cl 2i 0.395 0.352 0.519
Cl 2i 0.904 0.107 0.664
Cl 2i 0.006 0.419 0.812
Cl 2i 0.066 0.539 0.659
Cl 2i 0.040 0.233 0.522
Cl 2i 0.587 0.977 0.130
Cl 2i 0.242 0.760 0.064
Cl 2i 0.428 0.368 0.071
Cl 2i 0.208 0.497 0.918
Cl 2i 0.864 0.793 0.988
Cl 2i 0.962 0.090 0.146
Pd has 4 S/Cl at 2.21–2.38 Å; S–Cl contacts of 2.02–2.05 Å.

The relaxation of S26 on the coarser k-mesh, printed by the script:
step   energy/eV  volume/Å³  force/(eV/Å)  pressure/GPa  cycles
   1  -536.32024   1318.065        0.3777         0.975       9
   2  -536.29504   1344.596        0.3772         0.721      13
   3  -536.43671   1312.754        0.0641         0.071      14
   4   -536.4441   1316.584        0.0498         0.047      12
   5  -536.45145   1318.284         0.015           0.1      11

VASP's OSZICAR for S26, on the final 3×3×1 k-mesh:
       N       E                     dE             d eps       ncg     rms          rms(c)
DAV:   1    -0.536427856569E+03   -0.53643E+03   -0.10903E+01  3450   0.102E+01    0.506E+00
DAV:   2    -0.536447123628E+03   -0.19267E-01   -0.64649E-01  5475   0.341E+00    0.357E+00
DAV:   3    -0.536452564370E+03   -0.54407E-02   -0.91816E-02  4950   0.176E+00    0.141E+00
DAV:   4    -0.536455259975E+03   -0.26956E-02   -0.20985E-02  5145   0.119E+00    0.378E-01
DAV:   5    -0.536454686083E+03    0.57389E-03   -0.41317E-03  4890   0.538E-01    0.198E-01
DAV:   6    -0.536454791644E+03   -0.10556E-03   -0.12134E-03  5100   0.113E-01    0.908E-02
DAV:   7    -0.536454792766E+03   -0.11220E-05   -0.18311E-04  4710   0.851E-02    0.413E-02
DAV:   8    -0.536454793354E+03   -0.58827E-06   -0.16375E-05  2145   0.417E-02
   1 F= -.53645479E+03 E0= -.53645479E+03  d E =-.438806E-43

S27, as DFT relaxed it:
P1; a 6.611, b 9.936, c 14.474, α 106.5, β 90.4, γ 95.6
Pd 0.779 0.477 0.734
Pd 0.022 0.305 0.970
Pd 0.983 0.719 0.564
Pd 0.278 0.475 0.733
Pd 0.733 0.576 0.269
Pd 0.021 0.364 0.454
Pd 0.975 0.646 0.051
Pd 0.232 0.576 0.268
S 0.293 0.192 0.967
S 0.723 0.843 0.604
S 0.287 0.246 0.421
S 0.699 0.752 0.096
Cl 0.769 0.963 0.743
Cl 0.751 0.989 0.530
Cl 0.243 0.511 0.985
Cl 0.755 0.446 0.965
Cl 0.247 0.042 0.038
Cl 0.285 0.070 0.828
Cl 0.505 0.310 0.677
Cl 0.224 0.907 0.618
Cl 0.551 0.642 0.740
Cl 0.055 0.645 0.790
Cl 0.795 0.113 0.958
Cl 0.003 0.308 0.725
Cl 0.759 0.948 0.186
Cl 0.621 0.787 0.969
Cl 0.246 0.568 0.518
Cl 0.756 0.512 0.499
Cl 0.249 0.086 0.482
Cl 0.265 0.141 0.279
Cl 0.460 0.424 0.189
Cl 0.207 0.820 0.137
Cl 0.507 0.743 0.322
Cl 0.006 0.730 0.347
Cl 0.957 0.406 0.219
Cl 0.788 0.173 0.393
Pd has 4 S/Cl at 2.19–2.38 Å; S–Cl contacts of 2.01–2.03 Å.

The relaxation of S27 on the coarser k-mesh, printed by the script:
step   energy/eV  volume/Å³  force/(eV/Å)  pressure/GPa  cycles
   1  -357.13955    910.822        0.4165         0.933       9
   2  -357.11942    929.148        0.4185         0.655      13
   3  -357.24095    906.337        0.0634         0.162      12
   4  -357.24269    906.526        0.0259         0.123      12

VASP's OSZICAR for S27, on the final 4×3×2 k-mesh:
       N       E                     dE             d eps       ncg     rms          rms(c)
DAV:   1    -0.357237115718E+03   -0.35724E+03   -0.71219E+00  6024   0.101E+01    0.407E+00
DAV:   2    -0.357255123417E+03   -0.18008E-01   -0.52813E-01 10056   0.331E+00    0.297E+00
DAV:   3    -0.357257229781E+03   -0.21064E-02   -0.58049E-02  9256   0.164E+00    0.155E+00
DAV:   4    -0.357259215007E+03   -0.19852E-02   -0.20902E-02  9224   0.107E+00    0.334E-01
DAV:   5    -0.357258983992E+03    0.23102E-03   -0.30977E-03  8638   0.451E-01    0.147E-01
DAV:   6    -0.357258958025E+03    0.25967E-04   -0.60885E-04  9856   0.159E-01    0.794E-02
DAV:   7    -0.357258974860E+03   -0.16834E-04   -0.13517E-04  8250   0.602E-02    0.337E-02
DAV:   8    -0.357258971026E+03    0.38333E-05   -0.15672E-05  4112   0.260E-02
   1 F= -.35725897E+03 E0= -.35725897E+03  d E =-.152354E-40
